# A search for the first reaction for S1: CsRbAgBrF2

Its self-consistent runs, the preliminary ones and those for corrections included. Energies and band edges depend on the cutoff and k-points, and different programs and functionals share no zero
| Program | Functional | Cutoff (eV) | Cell | Å³/atom | k-points | Energy (eV) | Pressure (GPa) | Largest force (eV/Å) |
| --- | --- | --- | --- | --- | --- | --- | --- | --- |
| VASP | r2scan+rvv10 (spin) | 500 | Ag1Br1 | 24.320 | 10 | −32.67743 |  | 0.0000 |
| VASP | r2scan+rvv10 | 600 | Ag1Br1 | 23.739 | 8 | −32.68647 | 0.017 | 0.0000 |
| VASP | r2scan+rvv10 | 600 | Ag1Br1 | 23.739 | 22 | −32.70513 | −0.200 | 0.0000 |
| VASP | r2scan+rvv10 (spin) | 500 | Cs1F1 | 27.188 | 10 | −34.88713 |  | 0.0000 |
| VASP | r2scan+rvv10 | 600 | Cs1F1 | 26.352 | 8 | −34.88631 | 0.009 | 0.0000 |
| VASP | r2scan+rvv10 | 600 | Cs1F1 | 26.352 | 20 | −34.88631 | 0.047 | 0.0000 |
| VASP | r2scan+rvv10 (spin) | 500 | Rb1F1 | 22.331 | 10 | −24.49801 |  | 0.0000 |
| VASP | r2scan+rvv10 | 600 | Rb1F1 | 21.888 | 8 | −24.49713 | 0.018 | 0.0000 |
| VASP | r2scan+rvv10 | 600 | Rb1F1 | 21.888 | 22 | −24.49719 | 0.025 | 0.0000 |
| VASP | r2scan+rvv10 (spin) | 500 | Ag2Br2 | 24.278 | 22 | −65.35922 |  | 0.0236 |
| VASP | r2scan+rvv10 | 600 | Ag2Br2 | 23.610 | 14 | −65.40734 | 0.035 | 0.0174 |
| VASP | r2scan+rvv10 | 600 | Ag2Br2 | 23.610 | 67 | −65.41058 | 0.064 | 0.0176 |
| VASP | r2scan+rvv10 (spin) | 500 | Cs5Rb1F6 | 26.405 | 10 | −198.88842 |  | 0.0123 |
| VASP | r2scan+rvv10 | 600 | Cs5Rb1F6 | 25.615 | 8 | −198.88470 | 0.022 | 0.0012 |
| VASP | r2scan+rvv10 | 600 | Cs5Rb1F6 | 25.615 | 24 | −198.88489 | 0.001 | 0.0012 |
| VASP | r2scan+rvv10 (spin) | 500 | Cs1Rb5F6 | 23.063 | 10 | −157.31186 |  | 0.0134 |
| VASP | r2scan+rvv10 | 600 | Cs1Rb5F6 | 22.605 | 7 | −157.31624 | 0.054 | 0.0156 |
| VASP | r2scan+rvv10 | 600 | Cs1Rb5F6 | 22.605 | 30 | −157.31654 | 0.062 | 0.0158 |
| VASP | r2scan+rvv10 | 600 | C1O2 | 650.000 | 1 | −25.19194 | −0.000 | 0.0065 |
| VASP | r2scan+rvv10 | 600 | C1O2 | 650.000 | 1 | −25.19194 | −0.000 | 0.0066 |
| VASP | r2scan+rvv10 (spin) | 500 | C4O8 | 17.268 | 4 | −101.83379 |  | 0.3835 |
| VASP | r2scan+rvv10 | 600 | C4O8 | 13.412 | 4 | −102.13508 | −0.073 | 0.0234 |
| VASP | r2scan+rvv10 | 600 | C4O8 | 13.446 | 4 | −102.13466 | −0.009 | 0.0006 |
| VASP | r2scan+rvv10 | 600 | C4O8 | 13.446 | 15 | −102.13500 | −0.185 | 0.0004 |
| VASP | r2scan+rvv10 (spin) | 500 | C4O8 | 14.733 | 6 | −102.00402 |  | 0.3249 |
| VASP | r2scan+rvv10 | 600 | C4O8 | 13.441 | 4 | −102.13432 | −0.039 | 0.0099 |
| VASP | r2scan+rvv10 | 600 | C4O8 | 13.441 | 15 | −102.13514 | −0.208 | 0.0097 |
| VASP | r2scan+rvv10 (spin) | 500 | C2O4 | 14.759 | 18 | −50.96311 |  | 0.3321 |
| VASP | r2scan+rvv10 | 600 | C2O4 | 13.429 | 15 | −51.01568 | −0.078 | 0.0307 |
| VASP | r2scan+rvv10 | 600 | C2O4 | 13.429 | 60 | −51.01582 | −0.233 | 0.0301 |
| VASP | r2scan+rvv10 (spin) | 500 | Cs2Ag2Br4 | 34.313 | 9 | −152.26683 |  | 0.0739 |
| VASP | r2scan+rvv10 | 600 | Cs2Ag2Br4 | 33.064 | 6 | −152.33108 | 0.025 | 0.0065 |
| VASP | r2scan+rvv10 | 600 | Cs2Ag2Br4 | 33.064 | 24 | −152.33497 | 0.032 | 0.0064 |
| VASP | r2scan+rvv10 (spin) | 500 | Rb4Ag4C4O12 | 15.905 | 6 | −281.40947 |  | 0.1662 |
| VASP | r2scan+rvv10 | 600 | Rb4Ag4C4O12 | 15.180 | 4 | −281.63562 | −0.008 | 0.0016 |
| VASP | r2scan+rvv10 | 600 | Rb4Ag4C4O12 | 15.180 | 17 | −281.63564 | −0.120 | 0.0022 |
| VASP | r2scan+rvv10 (spin) | 500 | Cs4C4O4F12 | 18.177 | 6 | −253.50772 |  | 0.3273 |
| VASP | r2scan+rvv10 | 600 | Cs4C4O4F12 | 17.367 | 6 | −253.58273 | −0.005 | 0.0111 |
| VASP | r2scan+rvv10 | 600 | Cs4C4O4F12 | 17.367 | 20 | −253.58388 | −0.055 | 0.0154 |
| VASP | r2scan+rvv10 (spin) | 500 | Cs4Rb1F5 | 26.199 | 6 | −163.98802 |  | 0.0157 |
| VASP | r2scan+rvv10 | 600 | Cs4Rb1F5 | 25.496 | 6 | −163.99373 | 0.016 | 0.0024 |
| VASP | r2scan+rvv10 | 600 | Cs4Rb1F5 | 25.496 | 18 | −163.99462 | −0.001 | 0.0021 |
| VASP | r2scan+rvv10 (spin) | 500 | Cs1Rb4F5 | 23.221 | 12 | −132.83065 |  | 0.0466 |
| VASP | r2scan+rvv10 | 600 | Cs1Rb4F5 | 22.775 | 9 | −132.82923 | 0.008 | 0.0039 |
| VASP | r2scan+rvv10 | 600 | Cs1Rb4F5 | 22.775 | 35 | −132.82945 | −0.002 | 0.0044 |
| VASP | r2scan+rvv10 (spin) | 500 | Cs4Ag4C4O12 | 17.752 | 6 | −322.77540 |  | 0.2492 |
| VASP | r2scan+rvv10 | 600 | Cs4Ag4C4O12 | 16.917 | 4 | −322.98000 | 0.003 | 0.0098 |
| VASP | r2scan+rvv10 | 600 | Cs4Ag4C4O12 | 16.917 | 17 | −322.98044 | −0.063 | 0.0107 |
| VASP | r2scan+rvv10 (spin) | 500 | Rb4C4O4F12 | 15.695 | 8 | −211.83334 |  | 0.0962 |
| VASP | r2scan+rvv10 | 600 | Rb4C4O4F12 | 14.895 | 6 | −211.91601 | 0.008 | 0.0263 |
| VASP | r2scan+rvv10 | 600 | Rb4C4O4F12 | 14.895 | 24 | −211.91594 | −0.080 | 0.0265 |
| VASP | r2scan+rvv10 (spin) | 500 | Cs1Rb1F2 | 24.596 | 8 | −59.36268 |  | 0.0275 |
| VASP | r2scan+rvv10 | 600 | Cs1Rb1F2 | 24.063 | 8 | −59.36202 | 0.004 | 0.0001 |
| VASP | r2scan+rvv10 | 600 | Cs1Rb1F2 | 24.063 | 32 | −59.36243 | 0.029 | 0.0003 |
